# Inelastic neutron scattering: TiMn2Se4O2, polymorph S2

The nominal charges in TiMn2Se4O2 are Ti +4, Mn +4, Se -2 and O -2.

Inelastic neutron scattering of polymorph S2: peaks of a powder's coherent one-phonon spectrum at 20 K, from the learned potential's phonons, averaged over Q from 2 to 10 1/Å
Polymorph S2's values are those of ordering S2 (P2_1, 18 atoms) alone. It stands for 100% of the weight at 300 K, which is its own and that of any other orderings that weren't calculated and are assigned to it. It is periodic, so disorder among the sites isn't included.
A peak is a bin, 1.19 meV wide, that stands over three combined standard errors above the dip between it and any higher one. The search starts after the first bin that lies wholly above 0.1 THz, and at most the ten highest are listed.
| Energy (meV) | THz | S (fm² per meV and atom) | Standard error of S over ten batches of directions |
| --- | --- | --- | --- |
| 8.9 | 2.16 | 0.1929 | ±0.0039 |
| 17.3 | 4.18 | 0.0961 | ±0.0014 |
| 20.9 | 5.04 | 0.0878 | ±0.0012 |
| 23.2 | 5.62 | 0.0361 | ±0.0006 |
| 25.6 | 6.20 | 0.0468 | ±0.0007 |
| 29.2 | 7.06 | 0.0563 | ±0.0017 |
| 31.6 | 7.64 | 0.1010 | ±0.0015 |
| 42.3 | 10.23 | 0.0290 | ±0.0009 |
| 45.9 | 11.09 | 0.0428 | ±0.0009 |
| 59.0 | 14.26 | 0.0229 | ±0.0005 |

Limits and warnings
The bars cover the sampling alone. Incoherent scattering, absorption, scattering by several phonons and the modes' widths are left out, as is which Q and E an instrument can reach.
For Mn in S2 44% of the rms force isn't harmonic at 600 K, so that element's motion is rough from there.
No separate long-range electric term is added to the phonons, so the splitting of longitudinal from transverse optical modes is missing at Γ and rough near it.
The potential has no spins, and magnetic scattering is left out.

Wall time and hardware
The phonons, the pair distributions and the neutron spectra together, in the learned potential, for S2 (18 atoms in the cell): 19 s on one H100 and 20 CPU cores, both shared with up to five other calculations.
